# A pull to the peak of the stress for F1-1: AlCrGaAgBr8O

Its self-consistent runs, the preliminary ones and those for corrections included. Energies and band edges depend on the cutoff and k-points, and different programs and functionals share no zero. A gap that is reported also takes in k-points off these meshes
| Program | Functional | Cutoff (eV) | Cell | Å³/atom | k-points | Energy (eV) | Band edges on its mesh (eV) | Pressure (GPa) | Largest force (eV/Å) |
| --- | --- | --- | --- | --- | --- | --- | --- | --- | --- |
| Our DFT code | r2scan+rvv10 (spin) | 500 | Ag2Ga2Al2Cr2O2Br16 | 29.402 | 10 | −76451.43967 | 2.2044 4.0444 | −0.069 | 0.0593 |
| Our DFT code | r2scan+rvv10 (spin) | 500 | Ag2Ga2Al2Cr2O2Br16 | 29.314 | 10 | −76451.44155 | 2.2410 4.0763 | −0.000 | 0.0013 |
| Our DFT code | r2scan+rvv10 (spin) | 500 | Ag2Ga2Al2Cr2O2Br16 | 29.314 | 31 | −76451.44184 | 2.2410 4.0843 | −0.001 | 0.0013 |
| Our DFT code | r2scan+rvv10 (spin) | 500 | Ag2Ga2Al2Cr2O2Br16 | 29.441 | 13 | −76451.43841 | 2.1961 4.0252 | −0.032 | 0.0020 |
| Our DFT code | r2scan+rvv10 (spin) | 500 | Ag2Ga2Al2Cr2O2Br16 | 29.737 | 13 | −76451.43509 | 2.1035 3.9225 | −0.138 | 0.0018 |
| Our DFT code | r2scan+rvv10 (spin) | 500 | Ag2Ga2Al2Cr2O2Br16 | 29.737 | 13 | −76451.43420 | 2.0988 3.9314 | −0.148 | 0.0018 |
| Our DFT code | r2scan+rvv10 (spin) | 500 | Ag2Ga2Al2Cr2O2Br16 | 29.440 | 13 | −76451.43532 | 2.1961 4.0275 | −0.023 | 0.0018 |
| Our DFT code | r2scan+rvv10 (spin) | 500 | Ag2Ga2Al2Cr2O2Br16 | 29.440 | 13 | −76451.43378 | 2.1964 4.0309 | −0.032 | 0.0009 |
| Our DFT code | r2scan+rvv10 (spin) | 500 | Ag2Ga2Al2Cr2O2Br16 | 29.440 | 13 | −76451.43733 | 2.1991 4.0171 | −0.035 | 0.0012 |
| Our DFT code | r2scan+rvv10 (spin) | 500 | Ag2Ga2Al2Cr2O2Br16 | 29.464 | 13 | −76451.43888 | 2.1923 4.0133 | −0.042 | 0.0024 |
| Our DFT code | r2scan+rvv10 (spin) | 500 | Ag2Ga2Al2Cr2O2Br16 | 29.898 | 13 | −76451.39785 | 2.0583 3.8487 | −0.142 | 0.0014 |
| Our DFT code | r2scan+rvv10 (spin) | 500 | Ag2Ga2Al2Cr2O2Br16 | 29.921 | 13 | −76451.39800 | 2.0491 3.8439 | −0.149 | 0.0011 |
| Our DFT code | r2scan+rvv10 (spin) | 500 | Ag2Ga2Al2Cr2O2Br16 | 30.492 | 13 | −76451.28822 | 1.9064 3.6471 | −0.205 | 0.0015 |
| Our DFT code | r2scan+rvv10 (spin) | 500 | Ag2Ga2Al2Cr2O2Br16 | 30.583 | 13 | −76451.29002 | 1.8696 3.6264 | −0.223 | 0.0009 |
| Our DFT code | r2scan+rvv10 (spin) | 500 | Ag2Ga2Al2Cr2O2Br16 | 30.587 | 13 | −76451.29010 | 1.8657 3.6278 | −0.222 | 0.0020 |
| Our DFT code | r2scan+rvv10 (spin) | 500 | Ag2Ga2Al2Cr2O2Br16 | 31.220 | 13 | −76451.17774 | 1.7333 3.4350 | −0.192 | 0.0018 |
| Our DFT code | r2scan+rvv10 (spin) | 500 | Ag2Ga2Al2Cr2O2Br16 | 31.225 | 13 | −76451.18843 | 1.7303 3.4454 | −0.189 | 0.0023 |
| Our DFT code | r2scan+rvv10 (spin) | 500 | Ag2Ga2Al2Cr2O2Br16 | 31.006 | 13 | −76451.19662 | 1.8105 3.5216 | −0.129 | 0.0023 |
| Our DFT code | r2scan+rvv10 (spin) | 500 | Ag2Ga2Al2Cr2O2Br16 | 30.623 | 13 | −76451.20649 | 1.9592 3.6417 | −0.060 | 0.0011 |
| Our DFT code | r2scan+rvv10 (spin) | 500 | Ag2Ga2Al2Cr2O2Br16 | 30.134 | 13 | −76451.21636 | 2.1400 3.8056 | 0.019 | 0.0012 |
| Our DFT code | r2scan+rvv10 (spin) | 500 | Ag2Ga2Al2Cr2O2Br16 | 29.823 | 13 | −76451.23611 | 2.2601 3.9072 | −0.003 | 0.0019 |
| Our DFT code | r2scan+rvv10 (spin) | 500 | Ag2Ga2Al2Cr2O2Br16 | 29.305 | 13 | −76451.28789 | 2.4141 4.0789 | 0.068 | 0.0014 |
| Our DFT code | r2scan+rvv10 (spin) | 500 | Ag2Ga2Al2Cr2O2Br16 | 28.758 | 13 | −76451.33486 | 2.5756 4.2729 | 0.231 | 0.0013 |
| Our DFT code | r2scan+rvv10 (spin) | 500 | Ag2Ga2Al2Cr2O2Br16 | 28.330 | 13 | −76451.37844 | 2.6696 4.4256 | 0.369 | 0.0007 |
| Our DFT code | r2scan+rvv10 (spin) | 500 | Ag2Ga2Al2Cr2O2Br16 | 27.983 | 13 | −76451.38610 | 2.7428 4.5474 | 0.527 | 0.0007 |
| Our DFT code | r2scan+rvv10 (spin) | 500 | Ag2Ga2Al2Cr2O2Br16 | 28.279 | 13 | −76451.40166 | 2.6253 4.4288 | 0.409 | 0.0017 |
| Our DFT code | r2scan+rvv10 (spin) | 500 | Ag2Ga2Al2Cr2O2Br16 | 28.725 | 13 | −76451.43344 | 2.4791 4.2660 | 0.199 | 0.0015 |
| Our DFT code | r2scan+rvv10 (spin) | 500 | Ag2Ga2Al2Cr2O2Br16 | 28.582 | 13 | −76451.45200 | 2.5389 4.3134 | 0.260 | 0.0023 |
